# Phonons of ZrF4 in DFT: Zr5Po4F12

Calculated with VASP (r²SCAN+rVV10) and phonopy.

## The displacements

| Run | Atom | Displacement (Å) | Energy above the undisplaced cell (meV) | Restoring force over displacement (eV/Å²) | Electronic steps |
| --- | --- | --- | --- | --- | --- |
| 1 | F 1 | 0.0143 0.0000 0.0140 | 2.02 | 7.949 | 10 |
| 2 | F 1 | 0.0000 0.0143 0.0140 | 2.67 | 11.830 | 10 |
| 3 | F 3 | 0.0143 0.0000 0.0140 | 1.42 | 4.601 | 10 |
| 4 | F 3 | 0.0000 0.0143 0.0140 | 2.29 | 9.705 | 10 |
| 5 | F 3 | −0.0143 0.0000 0.0140 | 1.62 | 6.410 | 10 |
| 6 | F 5 | 0.0143 0.0000 0.0140 | 1.34 | 5.158 | 10 |
| 7 | F 5 | 0.0000 0.0143 0.0140 | 2.10 | 9.603 | 10 |
| 8 | F 5 | −0.0143 0.0000 0.0140 | 1.35 | 5.914 | 10 |
| 9 | F 13 | 0.0143 0.0000 0.0140 | 2.00 | 7.913 | 10 |
| 10 | F 13 | 0.0000 0.0143 0.0140 | 2.23 | 9.041 | 10 |
| 11 | F 17 | 0.0143 0.0000 0.0140 | 2.72 | 11.727 | 10 |
| 12 | F 17 | 0.0000 0.0143 0.0140 | 1.87 | 7.528 | 10 |
| 13 | F 37 | 0.0143 0.0000 0.0140 | 2.36 | 9.527 | 10 |
| 14 | F 37 | 0.0000 0.0143 0.0140 | 2.53 | 10.990 | 10 |
| 15 | Zr 65 | 0.0143 0.0000 0.0140 | 5.60 | 26.359 | 10 |
| 16 | Zr 65 | 0.0000 0.0143 0.0140 | 5.67 | 27.006 | 10 |
| 17 | Zr 65 | −0.0143 0.0000 0.0140 | 5.29 | 24.893 | 10 |
| 18 | F 1 | −0.0143 0.0000 −0.0140 | 1.90 | 7.915 | 10 |
| 19 | F 1 | 0.0000 −0.0143 −0.0140 | 2.65 | 11.086 | 10 |
| 20 | F 3 | −0.0143 0.0000 −0.0140 | 1.19 | 4.717 | 10 |
| 21 | F 3 | 0.0000 −0.0143 −0.0140 | 2.41 | 10.105 | 10 |
| 22 | F 3 | 0.0143 0.0000 −0.0140 | 1.70 | 6.460 | 10 |
| 23 | F 5 | −0.0143 0.0000 −0.0140 | 1.43 | 5.007 | 10 |
| 24 | F 5 | 0.0000 −0.0143 −0.0140 | 2.41 | 9.243 | 10 |
| 25 | F 5 | 0.0143 0.0000 −0.0140 | 1.79 | 6.018 | 10 |
| 26 | F 13 | −0.0143 0.0000 −0.0140 | 1.84 | 7.641 | 10 |
| 27 | F 13 | 0.0000 −0.0143 −0.0140 | 2.08 | 8.860 | 10 |
| 28 | F 17 | −0.0143 0.0000 −0.0140 | 2.86 | 12.482 | 10 |
| 29 | F 17 | 0.0000 −0.0143 −0.0140 | 1.86 | 7.382 | 10 |
| 30 | F 37 | −0.0143 0.0000 −0.0140 | 2.21 | 9.614 | 10 |
| 31 | F 37 | 0.0000 −0.0143 −0.0140 | 2.61 | 10.966 | 10 |
| 32 | Zr 65 | −0.0143 0.0000 −0.0140 | 5.64 | 26.169 | 10 |
| 33 | Zr 65 | 0.0000 −0.0143 −0.0140 | 5.85 | 26.939 | 10 |
| 34 | Zr 65 | 0.0143 0.0000 −0.0140 | 5.40 | 24.893 | 10 |

## The run that the report quotes

```
DAV:   4    -0.896207150058E+03   -0.90555E-03   -0.96647E-02  1184   0.142E+00    0.418E-01
DAV:   5    -0.896203687169E+03    0.34629E-02   -0.22821E-02  1160   0.623E-01    0.158E-01
DAV:   6    -0.896203474489E+03    0.21268E-03   -0.25603E-03  1160   0.182E-01    0.790E-02
DAV:   7    -0.896203360829E+03    0.11366E-03   -0.20414E-04  1240   0.669E-02    0.255E-02
DAV:   8    -0.896203350734E+03    0.10095E-04   -0.95370E-05  1152   0.346E-02    0.745E-03
DAV:   9    -0.896203345988E+03    0.47465E-05   -0.64506E-06   680   0.150E-02    0.295E-03
DAV:  10    -0.896203346052E+03   -0.64480E-07   -0.29448E-06   616   0.504E-03
   1 F= -.89620335E+03 E0= -.89620335E+03  d E =-.247260E-21
```

```
  FREE ENERGIE OF THE ION-ELECTRON SYSTEM (eV)
  ---------------------------------------------------
  free  energy   TOTEN  =      -896.20334605 eV

  energy  without entropy=     -896.20334605  energy(sigma->0) =     -896.20334605
 POSITION                                       TOTAL-FORCE (eV/Angst)
 -----------------------------------------------------------------------------------
     -5.58628      5.28125     11.55358        -0.003677      0.001817     -0.017601
      2.29666      5.28125     11.55358        -0.003550      0.008873      0.010700
     -2.27573      3.46945     13.93370        -0.005824      0.000644     -0.005076
     -2.27573      3.46945      6.23132        -0.012737     -0.006375     -0.005325
     -6.28646      0.49388      9.32276        -0.007918      0.015690      0.015756
      1.59649      0.49388      9.32276        -0.003219     -0.016604      0.012311
      2.27573      4.41349     16.87584         0.002258     -0.016953      0.002069
      2.27573      4.41349      9.17346         0.010852      0.013055      0.015375
      0.49388      6.28646     17.63559         0.000268      0.002386     -0.011618
      0.49388      6.28646      9.93320         0.006144      0.011207     -0.004643
     -4.41349      2.27573     13.02465         0.013631     -0.009728     -0.026057
      3.46945      2.27573     13.02465         0.010236      0.004379      0.004397
     -0.00000      3.94147      5.39025         0.009165     -0.029712     -0.010899
     -0.00000      3.94147     13.09264         0.000057      0.002375     -0.003208
     -0.49388      1.59649     13.17395        -0.008534     -0.005277      0.010377
     -0.49388      1.59649      5.47157         0.005207     -0.032707     -0.016169
     -0.29283      5.24037      7.70239        -0.009269      0.008486      0.006229
     -0.29283      5.24037     15.40477         0.004682      0.000599     -0.001450
      1.59649      0.49388      6.08201        -0.007919     -0.108707     -0.007029
      1.59649      0.49388     13.78440        -0.008099      0.015333     -0.006659
      3.94147      0.00000      6.16333        -0.015353     -0.000731      0.002062
     -3.94147      0.00000      6.16333         0.012193      0.012834      0.005201
     -1.59649      7.38906     13.78440         0.010420      0.005240     -0.010370
      6.28646      7.38906     13.78440        -0.000238      0.008984     -0.010647
     -0.49388      1.59649      9.93320        -0.019680     -0.011376     -0.002927
     -0.49388      1.59649      2.23082         0.014427     -0.002468     -0.002671
     -3.94147      0.00000      9.24145        -0.000783      0.002841     -0.002234
      3.94147      0.00000      9.24145         0.002636     -0.000905     -0.004846
      0.29283      2.64258     15.40477         0.001181     -0.000628      0.010083
      0.29283      2.64258      7.70239         0.041363     -0.021980     -0.047208
     -3.46945      5.60722     13.02465         0.012913     -0.004309      0.000685
      4.41349      5.60722     13.02465        -0.021335     -0.000460      0.001664
      0.49388      6.28646     20.87634        -0.004600      0.013181      0.006031
      0.49388      6.28646     13.17395         0.013806      0.016871      0.009376
     -5.60722      4.41349     13.93370        -0.022858     -0.058431     -0.038970
      2.27573      4.41349     13.93370         0.007598      0.003743     -0.003267
     -2.38497      1.42897      7.70239        -0.007239      0.001060     -0.004608
      5.49797      1.42897      7.70239        -0.003318      0.001628     -0.003482
      2.64258      7.59012     19.25596         0.000846      0.002370     -0.007694
      2.64258      7.59012     11.55358        -0.005893      0.016042      0.015965
      5.28125      5.58628     15.40477        -0.003265      0.005304      0.001081
     -2.60169      5.58628     15.40477         0.006822      0.004834      0.000176
     -2.64258      0.29283     11.55358        -0.003456     -0.001143      0.003191
     -2.64258      0.29283      3.85119         0.004426     -0.000247      0.003296
      1.42897      2.38497      3.85119         0.002533     -0.017240     -0.080531
      1.42897      2.38497     11.55358         0.002561      0.005691      0.020118
     -1.59649      7.38906      9.32276         0.005619      0.003695      0.010746
     -1.59649      7.38906     17.02515         0.004444     -0.003446      0.008976
      2.38497      6.45397     15.40477         0.002739      0.000684     -0.017440
     -5.49797      6.45397     15.40477         0.007061      0.006789      0.016994
     -4.41349      2.27573     10.08251        -0.012967      0.009073      0.004659
      3.46945      2.27573     10.08251         0.022402      0.000774      0.003301
     -5.28125      2.29666      7.70239        -0.004943     -0.002799      0.009765
      2.60169      2.29666      7.70239        -0.025458     -0.020092     -0.040281
     -0.00000      3.94147     17.71691         0.012079     -0.012638      0.008474
     -0.00000      3.94147     10.01452        -0.009637      0.009404      0.011225
     -3.46945      5.60722     10.08251        -0.006995     -0.005983     -0.003089
      4.41349      5.60722     10.08251        -0.004544     -0.003636     -0.001092
     -1.42897      5.49797     11.55358        -0.001132     -0.003733      0.005903
     -1.42897      5.49797     19.25596        -0.005398     -0.004286     -0.009075
     -2.27573      3.46945      9.17346        -0.011313      0.000908      0.005388
      5.60722      3.46945      9.17346        -0.001863      0.004900      0.004116
     -2.29666      2.60169     11.55358        -0.000182     -0.003459      0.004200
      5.58628      2.60169     11.55358         0.008906     -0.004756      0.004132
      1.44039      2.50225      5.91528        -0.019912      0.395679      0.372739
      1.44039      2.51656     13.63164        -0.001342     -0.009400     -0.015984
     -1.44039      5.36638      9.47551         0.015518     -0.019177     -0.019588
     -1.44039      5.36638     17.17790        -0.008446      0.003776      0.001094
     -6.44256      2.51656      9.47551        -0.001278      0.015174     -0.091110
      1.44039      2.51656      9.47551        -0.005752      0.020874     -0.110299
     -5.36638      6.44256     13.32671        -0.019276     -0.080744      0.021751
      2.51656      6.44256     13.32671         0.037058     -0.073594     -0.006938
     -1.44039      5.36638     13.63164        -0.023535     -0.014539      0.000995
      6.44256      5.36638     13.63164         0.051958     -0.032202      0.010494
     -2.51656      1.44039     13.32671         0.033703     -0.001363      0.006951
     -2.51656      1.44039      5.62432        -0.052577      0.003039      0.009116
     -2.51656      1.44039      9.78045         0.027503      0.002084     -0.007826
      5.36638      1.44039      9.78045        -0.035322      0.000862     -0.006912
      2.51656      6.44256     17.48284         0.003769      0.016461      0.025222
      2.51656      6.44256      9.78045         0.001650     -0.037821     -0.037560
 -----------------------------------------------------------------------------------
    total drift:                               -0.000242     -0.001434     -0.000277
```

## Frequencies at the wave vectors that the supercell holds, in THz

(0.500, 0.500, 0.500): 3.20 3.20 3.45 3.45 3.63 3.63 3.73 3.73 3.77 3.77 4.10 4.10 4.18 4.18 4.34 4.34 4.55 4.55 4.72 4.72 4.88 4.88 4.96 4.96 5.11 5.11 5.45 5.45 5.47 5.47 5.61 5.61 6.18 6.18 6.23 6.23 6.27 6.27 6.56 6.56 6.87 6.87 7.07 7.07 7.24 7.24 7.42 7.42 7.67 7.67 7.97 7.97 8.01 8.01 8.29 8.29 8.42 8.42 8.92 8.92 9.09 9.09 9.22 9.22 9.43 9.43 9.52 9.52 9.53 9.53 9.76 9.76 10.23 10.23 10.72 10.72 11.08 11.08 11.42 11.42 11.62 11.62 11.68 11.68 12.05 12.05 12.13 12.13 12.38 12.38 12.39 12.39 12.58 12.58 12.61 12.61 13.20 13.20 13.33 13.33 13.51 13.51 13.73 13.73 14.15 14.15 14.27 14.27 14.88 14.88 14.94 14.94 18.34 18.34 18.85 18.85 18.92 18.92 19.60 19.60
